# Phonons of NaLiSiF6 in DFT: Na2Li2TiSiF12

Calculated with VASP (r²SCAN+rVV10) and phonopy.

## The displacements

| Run | Atom | Displacement (Å) | Energy above the undisplaced cell (meV) | Restoring force over displacement (eV/Å²) | Electronic steps |
| --- | --- | --- | --- | --- | --- |
| 1 | Li 1 | 0.0000 0.0100 −0.0173 | 3.89 | 3.627 | 15 |
| 2 | Li 1 | −0.0178 −0.0092 0.0000 | 3.50 | 2.748 | 16 |
| 3 | F 9 | 0.0000 0.0200 0.0000 | 6.59 | 16.505 | 14 |
| 4 | F 9 | 0.0000 0.0100 −0.0173 | 5.06 | 9.893 | 15 |
| 5 | F 9 | −0.0178 −0.0092 0.0000 | 4.40 | 6.941 | 15 |
| 6 | F 13 | 0.0000 0.0200 0.0000 | 5.04 | 9.174 | 14 |
| 7 | F 13 | 0.0000 0.0100 −0.0173 | 5.03 | 9.509 | 15 |
| 8 | F 13 | −0.0178 −0.0092 0.0000 | 6.26 | 15.396 | 15 |
| 9 | F 17 | 0.0000 0.0200 0.0000 | 4.97 | 9.214 | 15 |
| 10 | F 17 | 0.0000 0.0100 −0.0173 | 6.05 | 15.760 | 15 |
| 11 | F 17 | −0.0178 −0.0092 0.0000 | 5.80 | 12.278 | 14 |
| 12 | Na 57 | 0.0000 0.0100 −0.0173 | 4.27 | 4.014 | 16 |
| 13 | Na 57 | −0.0178 −0.0092 0.0000 | 3.97 | 4.650 | 14 |
| 14 | Si 65 | 0.0000 0.0100 −0.0173 | 11.26 | 40.631 | 14 |
| 15 | Si 65 | −0.0178 −0.0092 0.0000 | 11.34 | 40.905 | 15 |
| 16 | Li 1 | 0.0000 −0.0100 0.0173 | 3.46 | 2.703 | 15 |
| 17 | F 9 | 0.0000 −0.0200 0.0000 | 6.58 | 17.782 | 14 |
| 18 | F 9 | 0.0000 −0.0100 0.0173 | 5.18 | 9.816 | 14 |
| 19 | F 9 | 0.0178 0.0092 0.0000 | 4.70 | 7.006 | 15 |
| 20 | F 13 | 0.0000 −0.0200 0.0000 | 4.91 | 9.133 | 14 |
| 21 | F 13 | 0.0000 −0.0100 0.0173 | 5.07 | 9.489 | 15 |
| 22 | F 13 | 0.0178 0.0092 0.0000 | 6.32 | 16.085 | 14 |
| 23 | F 17 | 0.0000 −0.0200 0.0000 | 5.01 | 9.046 | 15 |
| 24 | F 17 | 0.0000 −0.0100 0.0173 | 6.34 | 14.546 | 15 |
| 25 | F 17 | 0.0178 0.0092 0.0000 | 5.55 | 12.966 | 15 |
| 26 | Na 57 | 0.0000 −0.0100 0.0173 | 3.82 | 4.660 | 14 |
| 27 | Si 65 | 0.0000 −0.0100 0.0173 | 11.30 | 40.650 | 15 |
| 28 | Li 1 | 0.0178 0.0092 0.0000 | 3.49 | 2.749 | 14 |
| 29 | Na 57 | 0.0178 0.0092 0.0000 | 3.97 | 4.137 | 14 |
| 30 | Si 65 | 0.0178 0.0092 0.0000 | 11.33 | 40.905 | 15 |

## The run that the report quotes

```
DAV:   9    -0.507803431959E+03    0.27670E-04   -0.35935E-05   792   0.323E-02    0.266E-02
DAV:  10    -0.507803440080E+03   -0.81206E-05   -0.20437E-05   704   0.199E-02    0.630E-03
DAV:  11    -0.507803422572E+03    0.17507E-04   -0.49057E-06   464   0.148E-02    0.525E-03
DAV:  12    -0.507803415888E+03    0.66844E-05   -0.20991E-06   376   0.802E-03    0.314E-03
DAV:  13    -0.507803408043E+03    0.78451E-05   -0.12121E-06   376   0.671E-03    0.246E-03
DAV:  14    -0.507803401027E+03    0.70156E-05   -0.53538E-07   376   0.386E-03    0.129E-03
DAV:  15    -0.507803401519E+03   -0.49180E-06   -0.19583E-07   376   0.302E-03
   1 F= -.50780340E+03 E0= -.50780340E+03  d E =-.189235E-18
```

```
  FREE ENERGIE OF THE ION-ELECTRON SYSTEM (eV)
  ---------------------------------------------------
  free  energy   TOTEN  =      -507.80340152 eV

  energy  without entropy=     -507.80340152  energy(sigma->0) =     -507.80340152
 POSITION                                       TOTAL-FORCE (eV/Angst)
 -----------------------------------------------------------------------------------
      0.00000      7.30490     -8.06535        -0.027004      0.009677     -0.017338
     -4.72747      2.43497     -8.06535         0.009655      0.005030      0.004850
      0.00000     12.17483     -8.06535        -0.026716      0.009690      0.024343
     -4.72747      7.30490     -8.06535         0.005892     -0.004211      0.004859
     -7.09120     -0.00000     -0.38780         0.007171      0.003087     -0.011254
     -2.36373     -0.00000     -0.38780         0.005138     -0.003584      0.003926
     -7.09120      4.86993     -0.38780         0.015972     -0.002331     -0.028321
     -2.36373      4.86993     -0.38780        -0.003706      0.001657     -0.013009
     -8.03164      3.83317     -1.92932         0.000208     -0.004172      0.002698
     -3.30417      3.83317     -1.92932        -0.003008     -0.003999      0.001581
     -8.03164     -1.03676     -1.92932         0.000359     -0.006824      0.000609
     -3.30417      8.70310     -1.92932        -0.004268     -0.004431     -0.002259
     -8.07109      1.77753     -3.20483         0.002991     -0.002298     -0.005562
     -3.34362      1.77753     -3.20483         0.000355     -0.001588      0.001709
     -8.07109      6.64746     -3.20483         0.005274      0.001191      0.003923
     -3.34362      6.64746     -3.20483         0.001549      0.000664      0.002410
     -8.07596      1.72400     -0.79160         0.005879      0.000565     -0.003127
     -3.34850      1.72400     -0.79160         0.000469      0.001306     -0.002506
     -8.07596     -3.14593     -0.79160         0.000524     -0.006232      0.011622
     -3.34850      6.59394     -0.79160        -0.001164     -0.003371     -0.000716
     -6.11131      3.09241     -3.20483        -0.006308     -0.000744      0.001279
     -1.38384      3.09241     -3.20483        -0.003907     -0.001196      0.008425
     -6.11131      7.96234     -3.20483        -0.005113      0.001509      0.000633
     -1.38384      7.96234     -3.20483        -0.001609      0.002318     -0.000980
     -5.71223     10.45083     -7.66155        -0.009857      0.000850      0.001828
     -0.98476     10.45083     -7.66155         0.007616     -0.008712      0.002324
     -5.71223      5.58089     -7.66155        -0.002260      0.001381      0.000605
     -0.98476      5.58089     -7.66155         0.097291      0.019146      0.036194
     -5.70736      0.65744     -5.24832        -0.010016      0.001642      0.000183
     -0.97989     10.39730     -5.24832         0.007900     -0.009195     -0.000480
     -5.70736      5.52737     -5.24832        -0.003346      0.001323      0.001505
     -0.97989      5.52737     -5.24832         0.107256      0.004891     -0.048106
     -6.10644      3.14593     -0.79160        -0.004987      0.003219      0.000063
     -1.37897      3.14593     -0.79160        -0.000568      0.003175      0.000971
     -6.10644     -1.72400     -0.79160        -0.006627     -0.001467     -0.001676
     -1.37897      8.01586     -0.79160        -0.005908     -0.003628     -0.013616
     -6.15077      1.03676     -1.92932        -0.001092      0.005995     -0.000791
     -1.42330      1.03676     -1.92932         0.001329      0.005726     -0.001676
     -6.15077      5.90669     -1.92932        -0.002359      0.005569      0.003083
     -1.42330      5.90669     -1.92932         0.001486      0.003070      0.000515
     -5.66790      3.47173     -6.52383        -0.010732     -0.002989      0.001332
     -0.94044      3.47173     -6.52383         0.156489      0.168244      0.003263
     -5.66790      8.34166     -6.52383        -0.007959      0.007530      0.001611
     -0.94044      8.34166     -6.52383         0.008087     -0.001341      0.000314
     -8.51450      1.39821     -6.52383         0.175017      0.187839     -0.003374
     -3.78703     11.13807     -6.52383        -0.010049     -0.012062     -0.000095
     -8.51450      6.26814     -6.52383         0.008659     -0.011229      0.001055
     -3.78703      6.26814     -6.52383        -0.007255     -0.001659     -0.000379
     -8.47017      4.15897     -7.66155         0.001193     -0.010117      0.001510
     -3.74270      4.15897     -7.66155        -0.017108      0.000190      0.003545
     -8.47017      9.02890     -7.66155         0.090985      0.016868     -0.033356
     -3.74270      9.02890     -7.66155        -0.009678      0.000788      0.004761
     -8.47504      4.21249     -5.24832         0.002652     -0.009202      0.000234
     -3.74758      4.21249     -5.24832        -0.015398      0.001791     -0.000305
     -8.47504     -0.65744     -5.24832         0.102111      0.003459      0.049398
     -3.74758      9.08242     -5.24832        -0.008917      0.001565     -0.001607
     -7.09120      2.43497     -5.19373         0.014221      0.011338      0.028920
     -2.36373      2.43497     -5.19373         0.017327      0.022200      0.002647
     -7.09120      7.30490     -5.19373         0.000439     -0.016120      0.017025
     -2.36373      7.30490     -5.19373         0.003797     -0.005011      0.014377
      0.00000      4.86993     -3.25943        -0.016176     -0.000990     -0.009976
     -4.72747      0.00000     -3.25943         0.005456     -0.000088     -0.020274
      0.00000      9.73986     -3.25943        -0.005846      0.001153     -0.009869
     -4.72747      4.86993     -3.25943         0.005450     -0.000075     -0.025732
     -9.43715      0.00916     -6.45279        -0.708951     -0.410234      0.002022
     -4.72747      9.73986     -6.45279         0.035389     -0.001041      0.000232
      0.00000      9.73986     -6.45279        -0.021904      0.030973      0.000909
     -4.72747      4.86993     -6.45279         0.035160     -0.000844      0.001097
     -7.09120      2.43497     -2.00036         0.004200     -0.001870      0.004691
     -2.36373      2.43497     -2.00036         0.004214     -0.001975     -0.003570
     -7.09120     -2.43497     -2.00036         0.007328      0.004162     -0.008036
     -2.36373      7.30490     -2.00036         0.007307      0.004052      0.008914
 -----------------------------------------------------------------------------------
    total drift:                                0.000514      0.001787     -0.048053
```

## Frequencies at the wave vectors that the supercell holds, in THz

(−0.250, 0.500, 0.500): 2.27 2.27 2.76 2.76 3.16 3.16 3.42 3.42 4.00 4.00 4.44 4.44 6.27 6.27 6.71 6.71 7.19 7.19 7.81 7.81 8.45 8.45 8.76 8.76 9.13 9.13 9.40 9.40 11.23 11.23 12.13 12.13 12.24 12.24 12.72 12.72 14.21 14.21 14.68 14.68 14.90 14.90 15.70 15.70 16.21 16.21 20.06 20.06 21.83 21.83 22.45 22.45 24.36 24.36

(0.500, 0.000, 0.000): 2.43 2.43 2.72 2.72 3.25 3.25 3.81 3.81 4.01 4.01 4.67 4.67 6.06 6.06 6.25 6.25 7.32 7.32 7.88 7.88 8.13 8.13 8.86 8.86 9.19 9.19 9.94 9.94 10.89 10.89 12.13 12.13 12.16 12.16 12.63 12.63 14.46 14.46 14.58 14.58 14.98 14.98 15.36 15.36 16.02 16.02 20.03 20.03 22.12 22.12 22.22 22.22 24.33 24.33

Further known sources of error: the PAW files or their frozen cores.
